# Thermoelectric transport: Na5Zn3CuSi3Se3Cl18, polymorph S5

The nominal charges in Na5Zn3CuSi3Se3Cl18 are Na +1, Zn +2, Cu +1, Si +4, Se -2 and Cl -1.

Seebeck coefficient from the bands alone at 300 K, by net doping, for S5 with a gap of 6.16 eV, in μV/K (VASP, r²SCAN without spin–orbit coupling; BoltzTraP2; ± is the largest change with a tenth of the k-points left out)
| State | Carriers | 10¹⁸ per cm³ | 10¹⁹ | 10²⁰ | 10¹⁹, with the rate following the density of states |
| --- | --- | --- | --- | --- | --- |
| S5 | electrons | −403 | −212 ± 1 | −65 | −166 |

Flat bands
The holes of S5 have a mass over 30, so a band's Seebeck coefficient doesn't apply to them.

No power factor or zT
Neither is given for holes and electrons, since their scattering wasn't calculated.
